# A search for the first reaction for S354: Cs7K6Rb7Tl7N9

Its self-consistent runs, the preliminary ones and those for corrections included. Energies and band edges depend on the cutoff and k-points, and different programs and functionals share no zero
| Program | Functional | Cutoff (eV) | Cell | Å³/atom | k-points | Energy (eV) | Pressure (GPa) | Largest force (eV/Å) |
| --- | --- | --- | --- | --- | --- | --- | --- | --- |
| VASP | r2scan+rvv10 (spin) | 500 | Cs1N2 | 24.504 | 17 | −45.07152 |  | 0.1983 |
| VASP | r2scan+rvv10 (spin) | 600 | Cs1N2 | 24.120 | 30 | −45.09608 | −0.010 | 0.0131 |
| VASP | r2scan+rvv10 (spin) | 600 | Cs1N2 | 24.117 | 30 | −45.09607 | −0.009 | 0.0129 |
| VASP | r2scan+rvv10 | 600 | Cs1N2 | 24.120 | 250 | −45.09243 | −0.037 | 0.0123 |
| VASP | r2scan+rvv10 (spin) | 500 | Cs12Tl12 | 48.691 | 5 | −951.09213 |  | 0.2250 |
| VASP | r2scan+rvv10 | 600 | Cs12Tl12 | 46.493 | 5 | −951.25205 | 0.006 | 0.0216 |
| VASP | r2scan+rvv10 | 600 | Cs12Tl12 | 46.493 | 8 | −951.22345 | −0.009 | 0.0246 |
| VASP | r2scan+rvv10 (spin) | 500 | K12Tl12 | 39.830 | 5 | −733.11582 |  | 0.0984 |
| VASP | r2scan+rvv10 | 600 | K12Tl12 | 38.493 | 5 | −733.22272 | 0.036 | 0.0086 |
| VASP | r2scan+rvv10 | 600 | K12Tl12 | 38.493 | 10 | −733.19667 | 0.027 | 0.0251 |
| VASP | r2scan+rvv10 (spin) | 500 | Rb12Tl12 | 44.359 | 5 | −825.49081 |  | 0.1629 |
| VASP | r2scan+rvv10 | 600 | Rb12Tl12 | 42.585 | 5 | −825.61455 | 0.021 | 0.0068 |
| VASP | r2scan+rvv10 | 600 | Rb12Tl12 | 42.585 | 8 | −825.56567 | 0.011 | 0.0192 |
| VASP | r2scan+rvv10 (spin) | 500 | Cs2K2N8 | 22.506 | 5 | −143.77656 |  | 0.4040 |
| VASP | r2scan+rvv10 (spin) | 600 | Cs2K2N8 | 21.880 | 8 | −143.85185 | −0.027 | 0.0079 |
| VASP | r2scan+rvv10 | 500 | Cs2K2N8 | 21.880 | 18 | −143.64476 |  | 0.2357 |
| VASP | r2scan+rvv10 (spin) | 500 | Cs2K2N8 | 21.880 | 18 | −143.81057 |  | 0.1076 |
| VASP | r2scan+rvv10 (spin) | 600 | Cs2K2N8 | 21.880 | 27 | −143.84713 | 0.009 | 0.0414 |
| VASP | r2scan+rvv10 (spin) | 500 | N4 | 22.291 | 15 | −36.05273 |  | 0.8849 |
| VASP | r2scan+rvv10 | 600 | N4 | 20.298 | 9 | −36.10098 | 0.019 | 0.0264 |
| VASP | r2scan+rvv10 | 600 | N4 | 20.020 | 9 | −36.10134 | 0.048 | 0.0305 |
| VASP | r2scan+rvv10 | 600 | N4 | 20.020 | 39 | −36.10165 | −0.016 | 0.0299 |
| VASP | r2scan+rvv10 (spin) | 500 | B13N2 | 7.187 | 10 | −116.72579 |  | 0.3907 |
| VASP | r2scan+rvv10 (spin) | 600 | B13N2 | 7.146 | 13 | −116.71691 | 0.136 | 0.0187 |
| VASP | r2scan+rvv10 | 500 | B13N2 | 7.146 | 32 | −116.57106 |  | 0.3436 |
| VASP | r2scan+rvv10 (spin) | 500 | B13N2 | 7.146 | 32 | −116.71895 |  | 0.0412 |
| VASP | r2scan+rvv10 (spin) | 500 | B26N4 | 7.146 | 16 | −233.28536 |  | 0.0975 |
| VASP | r2scan+rvv10 (spin) | 500 | B26N4 | 7.146 | 34 | −233.40203 |  | 0.3580 |
| VASP | r2scan+rvv10 (spin) | 600 | B26N4 | 7.146 | 14 | −233.56621 | 0.058 | 0.0306 |
| VASP | r2scan+rvv10 (spin) | 600 | B26N4 | 7.146 | 69 | −233.55191 | 0.095 | 0.0631 |
| VASP | r2scan+rvv10 (spin) | 500 | B2N2 | 9.171 | 20 | −38.22223 |  | 0.0000 |
| VASP | r2scan+rvv10 | 600 | B2N2 | 8.800 | 16 | −38.23280 | 0.007 | 0.0000 |
| VASP | r2scan+rvv10 | 600 | B2N2 | 8.800 | 57 | −38.23323 | −0.026 | 0.0000 |
| VASP | r2scan+rvv10 (spin) | 500 | B2N2 | 10.471 | 20 | −38.15974 |  | 0.0000 |
| VASP | r2scan+rvv10 | 600 | B2N2 | 8.850 | 16 | −38.22950 | 0.027 | 0.0000 |
| VASP | r2scan+rvv10 | 600 | B2N2 | 8.825 | 16 | −38.23059 | 0.005 | 0.0000 |
| VASP | r2scan+rvv10 | 600 | B2N2 | 8.825 | 57 | −38.23120 | −0.048 | 0.0000 |
| VASP | r2scan+rvv10 (spin) | 500 | B2N2 | 10.213 | 20 | −38.17038 |  | 0.0000 |
| VASP | r2scan+rvv10 | 600 | B2N2 | 8.904 | 16 | −38.22236 | −0.058 | 0.0000 |
| VASP | r2scan+rvv10 | 600 | B2N2 | 8.901 | 16 | −38.22238 | −0.000 | 0.0000 |
| VASP | r2scan+rvv10 | 600 | B2N2 | 8.901 | 57 | −38.22259 | −0.044 | 0.0000 |
| VASP | r2scan+rvv10 (spin) | 500 | K12B4N8 | 19.629 | 6 | −213.56011 |  | 0.1299 |
| VASP | r2scan+rvv10 | 600 | K12B4N8 | 18.990 | 4 | −213.65723 | −0.058 | 0.0065 |
| VASP | r2scan+rvv10 | 600 | K12B4N8 | 18.990 | 20 | −213.65930 | −0.017 | 0.0067 |
| VASP | r2scan+rvv10 (spin) | 500 | Cs16Tl22 | 46.984 | 2 | −1585.56615 |  | 0.1531 |
| VASP | r2scan+rvv10 | 600 | Cs16Tl22 | 45.741 | 2 | −1585.71653 | −0.010 | 0.0097 |
| VASP | r2scan+rvv10 | 600 | Cs16Tl22 | 45.741 | 4 | −1585.57056 | −0.012 | 0.0427 |
| VASP | r2scan+rvv10 | 600 | Cs16Tl22 | 45.741 | 8 | −1585.54618 | −0.015 | 0.0536 |
| VASP | r2scan+rvv10 (spin) | 500 | K1Rb1N4 | 20.228 | 18 | −61.42690 |  | 0.1767 |
| VASP | r2scan+rvv10 | 600 | K1Rb1N4 | 18.591 | 21 | −61.47591 | −0.015 | 0.0168 |
| VASP | r2scan+rvv10 | 600 | K1Rb1N4 | 18.817 | 24 | −61.47746 | 0.015 | 0.0169 |
| VASP | r2scan+rvv10 | 600 | K1Rb1N4 | 18.817 | 101 | −61.47025 | −0.013 | 0.0310 |
| VASP | r2scan+rvv10 (spin) | 500 | Cs1K2B1N2 | 20.628 | 9 | −71.56835 |  | 0.1332 |
| VASP | r2scan+rvv10 | 600 | Cs1K2B1N2 | 20.612 | 8 | −71.57367 | 0.001 | 0.0017 |
| VASP | r2scan+rvv10 | 600 | Cs1K2B1N2 | 20.612 | 27 | −71.57410 | −0.005 | 0.0012 |
